# A search under pressure: Na8Li7Ga7Cu8Br30

DFT here is VASP in r²SCAN+rVV10.

GaCu3 at 5 GPa, as DFT relaxed it:
Pmmn (origin choice 1); a 4.131, b 5.042, c 4.467, α 90.0, β 90.0, γ 90.0
Ga 2a 0.000 0.000 0.167
Cu 2b 0.000 0.500 0.164
Cu 4e 0.000 0.749 0.663
Ga has 12 neighbours at 2.52–2.58 Å; Cu has 12 neighbours at 2.51–2.58 Å.

VASP's OSZICAR for GaCu3 at 5 GPa, and the stress from its OUTCAR, to which the script adds a correction for the finite basis (the Pulay stress):
       N       E                     dE             d eps       ncg     rms          rms(c)
DAV:   1    -0.867322435599E+02   -0.86732E+02   -0.48676E+00 16104   0.323E+01    0.104E+01
DAV:   2    -0.863859308752E+02    0.34631E+00   -0.49483E+00 13760   0.520E+01    0.706E+00
DAV:   3    -0.861142819472E+02    0.27165E+00   -0.12819E+00 13696   0.331E+01    0.267E+00
DAV:   4    -0.860966248051E+02    0.17657E-01   -0.21164E-01 17116   0.103E+01    0.224E+00
DAV:   5    -0.861096015248E+02   -0.12977E-01   -0.12011E-01 17752   0.263E+00    0.296E+00
DAV:   6    -0.861079399051E+02    0.16616E-02   -0.14870E-02 17952   0.102E+00    0.430E+00
DAV:   7    -0.861099946271E+02   -0.20547E-02   -0.13804E-02 18296   0.189E+00    0.173E+00
DAV:   8    -0.861100453289E+02   -0.50702E-04   -0.24973E-03 15460   0.362E-01    0.150E+00
DAV:   9    -0.861094857594E+02    0.55957E-03   -0.59610E-04 14532   0.644E-01    0.612E-01
DAV:  10    -0.861095527315E+02   -0.66972E-04   -0.14907E-04 15660   0.238E-01    0.742E-01
DAV:  11    -0.861093309146E+02    0.22182E-03   -0.56250E-05 14024   0.771E-02    0.201E-01
DAV:  12    -0.861093842026E+02   -0.53288E-04   -0.10772E-05 12780   0.731E-02    0.356E-01
DAV:  13    -0.861092718660E+02    0.11234E-03   -0.19517E-05 13336   0.680E-02    0.429E-02
DAV:  14    -0.861092718210E+02    0.45071E-07   -0.38982E-06 10252   0.267E-02
   1 F= -.86109272E+02 E0= -.86101106E+02  d E =-.163324E-01
  in kB      33.75589    39.83874    22.00250     0.00000     0.00000     0.00000
  external pressure =       31.87 kB  Pullay stress =        0.00 kB

GaCu5 at 5 GPa, as DFT relaxed it:
P-62m; a 4.363, b 4.363, c 4.141, α 90.0, β 90.0, γ 120.0
Ga 1a 0.000 0.000 0.000
Cu 3g 0.000 0.665 0.500
Cu 2c 0.667 0.333 0.000
Ga has 12 neighbours at 2.52–2.53 Å; Cu has 12 neighbours at 2.51–2.53 Å.

VASP's OSZICAR for GaCu5 at 5 GPa, and the stress from its OUTCAR, to which the script adds a correction for the finite basis (the Pulay stress):
       N       E                     dE             d eps       ncg     rms          rms(c)
DAV:   1    -0.649743438407E+02   -0.64974E+02   -0.47553E+00  8112   0.391E+01    0.108E+01
DAV:   2    -0.644633153926E+02    0.51103E+00   -0.52020E+00  6816   0.559E+01    0.678E+00
DAV:   3    -0.641954365457E+02    0.26788E+00   -0.15719E+00  7568   0.373E+01    0.330E+00
DAV:   4    -0.641622763298E+02    0.33160E-01   -0.22812E-01  7776   0.105E+01    0.253E+00
DAV:   5    -0.641666355774E+02   -0.43592E-02   -0.38572E-02  6352   0.204E+00    0.252E+00
DAV:   6    -0.641721180499E+02   -0.54825E-02   -0.35933E-03  8688   0.204E+00    0.276E+00
DAV:   7    -0.641654028753E+02    0.67152E-02   -0.48762E-02  6608   0.465E+00    0.632E+00
DAV:   8    -0.642000640652E+02   -0.34661E-01   -0.66243E-01  7024   0.952E+00    0.329E+01
DAV:   9    -0.641600089994E+02    0.40055E-01   -0.88615E-01  6864   0.118E+01    0.470E+00
DAV:  10    -0.641652234670E+02   -0.52145E-02   -0.31972E-02  6720   0.231E+00    0.268E+00
DAV:  11    -0.641644791512E+02    0.74432E-03   -0.10172E-02  7424   0.109E+00    0.116E+00
DAV:  12    -0.641644337069E+02    0.45444E-04   -0.64790E-04  7136   0.331E-01    0.637E-01
DAV:  13    -0.641644195560E+02    0.14151E-04   -0.55593E-05  8032   0.689E-02    0.391E-01
DAV:  14    -0.641643839870E+02    0.35569E-04   -0.65532E-05  6976   0.966E-02    0.123E-01
DAV:  15    -0.641643858189E+02   -0.18319E-05   -0.98383E-06  7776   0.262E-02    0.283E-02
DAV:  16    -0.641643856990E+02    0.11993E-06   -0.23247E-07  3520   0.615E-03
   1 F= -.64164386E+02 E0= -.64159332E+02  d E =-.101073E-01
  in kB      41.16743    41.16743    31.08314    -0.00000     0.00000     0.00000
  external pressure =       37.81 kB  Pullay stress =        0.00 kB

NaGaBr4 at 5 GPa, as DFT relaxed it:
Pnna; a 7.053, b 9.086, c 9.230, α 90.0, β 90.0, γ 90.0
Na 4d 0.835 0.250 0.750
Ga 4c 0.250 0.000 0.828
Br 8e 0.486 0.957 0.315
Br 8e 0.661 0.202 0.038
Na has 8 Br at 2.93–3.05 Å; Ga has 4 Br at 2.30–2.32 Å.

VASP's OSZICAR for NaGaBr4 at 5 GPa, and the stress from its OUTCAR, to which the script adds a correction for the finite basis (the Pulay stress):
       N       E                     dE             d eps       ncg     rms          rms(c)
DAV:   1    -0.294643485587E+03   -0.29464E+03   -0.52176E+00  3864   0.132E+01    0.549E+00
DAV:   2    -0.294567699508E+03    0.75786E-01   -0.44019E-01  4312   0.738E+00    0.345E+00
DAV:   3    -0.294573575041E+03   -0.58755E-02   -0.17245E-01  5208   0.188E+00    0.263E+00
DAV:   4    -0.294574630398E+03   -0.10554E-02   -0.17003E-02  5112   0.394E-01    0.316E+00
DAV:   5    -0.294572702079E+03    0.19283E-02   -0.10507E-02  4568   0.820E-01    0.274E+00
DAV:   6    -0.294571493997E+03    0.12081E-02   -0.55594E-03  5800   0.207E-01    0.186E+00
DAV:   7    -0.294570921252E+03    0.57274E-03   -0.37386E-04  4592   0.120E-01    0.152E+00
DAV:   8    -0.294570157556E+03    0.76370E-03   -0.60205E-04  4640   0.101E-01    0.102E+00
DAV:   9    -0.294570126358E+03    0.31198E-04   -0.13845E-04  4216   0.416E-02    0.982E-01
DAV:  10    -0.294570164013E+03   -0.37655E-04   -0.47173E-06  2656   0.127E-02    0.101E+00
DAV:  11    -0.294570211935E+03   -0.47922E-04   -0.91092E-05  4280   0.500E-02    0.105E+00
DAV:  12    -0.294570193774E+03    0.18161E-04   -0.34951E-04  4544   0.160E-01    0.902E-01
DAV:  13    -0.294569155623E+03    0.10382E-02   -0.16459E-04  4064   0.101E-01    0.101E-01
DAV:  14    -0.294569318611E+03   -0.16299E-03   -0.16008E-04  4560   0.759E-02    0.245E-01
DAV:  15    -0.294569125661E+03    0.19295E-03   -0.30208E-05  3504   0.277E-02    0.671E-02
DAV:  16    -0.294569106322E+03    0.19339E-04   -0.18097E-05  2856   0.256E-02    0.399E-02
DAV:  17    -0.294569079786E+03    0.26536E-04   -0.25017E-05  3128   0.190E-02    0.449E-03
DAV:  18    -0.294569092864E+03   -0.13079E-04   -0.48453E-06  2280   0.125E-02    0.188E-02
DAV:  19    -0.294569095852E+03   -0.29873E-05   -0.10533E-06  2248   0.946E-03
   1 F= -.29456910E+03 E0= -.29456910E+03  d E =-.802721E-11
  in kB      48.07438    48.64625    48.92326     0.00000     0.00000     0.00000
  external pressure =       48.55 kB  Pullay stress =        0.00 kB

LiBr at 5 GPa, as DFT relaxed it:
Fm-3m; a 5.219, b 5.219, c 5.219, α 90.0, β 90.0, γ 90.0
Li 4b 0.500 0.000 0.000
Br 4a 0.000 0.000 0.000
Li has 6 Br at 2.61 Å.

VASP's OSZICAR for LiBr at 5 GPa, and the stress from its OUTCAR, to which the script adds a correction for the finite basis (the Pulay stress):
       N       E                     dE             d eps       ncg     rms          rms(c)
DAV:   1    -0.205460951840E+02   -0.20546E+02   -0.26013E-01  1856   0.188E+00    0.730E-01
DAV:   2    -0.205484358383E+02   -0.23407E-02   -0.74489E-03  2720   0.371E-01    0.508E-01
DAV:   3    -0.205508881554E+02   -0.24523E-02   -0.39544E-03  1936   0.390E-01    0.521E-02
DAV:   4    -0.205509092644E+02   -0.21109E-04   -0.15161E-05  2576   0.213E-02    0.358E-02
DAV:   5    -0.205509592912E+02   -0.50027E-04   -0.21665E-05  1984   0.298E-02    0.405E-03
DAV:   6    -0.205509607921E+02   -0.15008E-05   -0.48086E-07  2592   0.326E-03    0.259E-03
DAV:   7    -0.205509664497E+02   -0.56576E-05   -0.11726E-07  1984   0.208E-03    0.111E-03
DAV:   8    -0.205509644954E+02    0.19542E-05   -0.16662E-08  1344   0.749E-04    0.130E-04
DAV:   9    -0.205509647534E+02   -0.25794E-06   -0.64954E-10  1136   0.122E-04
   1 F= -.20550965E+02 E0= -.20550965E+02  d E =-.307628E-25
  in kB      48.72071    48.72071    48.72071    -0.00000     0.00000     0.00000
  external pressure =       48.72 kB  Pullay stress =        0.00 kB

NaBr at 5 GPa, as DFT relaxed it:
Fm-3m; a 5.608, b 5.608, c 5.608, α 90.0, β 90.0, γ 90.0
Na 4a 0.000 0.000 0.000
Br 4b 0.500 0.000 0.000
Na has 6 Br at 2.80 Å.

VASP's OSZICAR for NaBr at 5 GPa, and the stress from its OUTCAR, to which the script adds a correction for the finite basis (the Pulay stress):
       N       E                     dE             d eps       ncg     rms          rms(c)
DAV:   1    -0.198878152668E+02   -0.19888E+02   -0.35809E-01  1760   0.274E+00    0.451E-01
DAV:   2    -0.198814999422E+02    0.63153E-02   -0.29602E-02  1456   0.972E-01    0.216E-01
DAV:   3    -0.198802081725E+02    0.12918E-02   -0.69399E-03  1568   0.446E-01    0.330E-02
DAV:   4    -0.198801081186E+02    0.10005E-03   -0.20309E-04  1600   0.737E-02    0.174E-02
DAV:   5    -0.198799536519E+02    0.15447E-03   -0.22033E-05  1712   0.260E-02    0.273E-03
DAV:   6    -0.198799507417E+02    0.29102E-05   -0.81740E-07  1616   0.483E-03    0.906E-04
DAV:   7    -0.198799508090E+02   -0.67348E-07   -0.78157E-08  1344   0.163E-03
   1 F= -.19879951E+02 E0= -.19879951E+02  d E =-.868884E-37
  in kB      50.16476    50.16476    50.16476     0.00000     0.00000     0.00000
  external pressure =       50.16 kB  Pullay stress =        0.00 kB
